# Thermal expansion and heat capacity: TiMn2Se4O2, polymorph S12

The nominal charges in TiMn2Se4O2 are Ti +4, Mn +4, Se -2 and O -2.

Thermal expansion and heat capacity of polymorph S12, from harmonic phonons in the learned potential
| At 300 K | Value | Error bar | The bar covers |
| --- | --- | --- | --- |
| Volume expansion, first order (10⁻⁶/K) | 28.8 | ±4.2 | supercell, mesh and strain; the two theories |
| Volume expansion, quasi-harmonic over volume (10⁻⁶/K) | 32.9 | ±4.4 | the two theories; the fit's range |
| Grüneisen parameter, αBV/Cv | 0.78 | ±0.11 | supercell, mesh and strain; the two theories |
| Cp (J/(K mol of atoms)) | 22.22 | ±0.05 | supercell, mesh and strain; the expansion's bar |
| Vibrational entropy (J/(K mol of atoms)) | 31.62 | ±0.01 | supercell, mesh and strain |
| Static bulk modulus (GPa) | 52.1 | ±0.4 | supercell, mesh and strain |
| Bulk modulus, quasi-harmonic over volume (GPa) | 49.6 | ±0.3 | the fit's range |
| Cp (J/(g K)) | 0.395 | ±0.001 | supercell, mesh and strain; the expansion's bar |
| Debye temperature of the hot limit, from the mean square frequency (K) | 525 | not calculated | nothing |

Linear expansion of S12 at 300 K, to first order (10⁻⁶/K)
| Run | Along a | Along b | Along c | Least principal value | Middle | Greatest |
| --- | --- | --- | --- | --- | --- | --- |
| Main | 4.3 | 13.0 | 12.3 | −0.6 | 13.0 | 16.5 |
| Repeated with other settings | 6.0 | 9.8 | 13.1 | 2.3 | 9.8 | 16.3 |

Against temperature
| T (K) | Volume expansion, first order (10⁻⁶/K) | Volume expansion, quasi-harmonic over volume (10⁻⁶/K) | Cp, first order (J/(g K)) | Bulk modulus, quasi-harmonic over volume (GPa) |
| --- | --- | --- | --- | --- |
| 100 | 20.4 | 22.6 | 0.250 | 52.2 |
| 200 | 26.7 | 29.9 | 0.354 | 50.9 |
| 300 | 28.8 | 32.9 | 0.395 | 49.6 |
| 400 | 29.7 | 34.8 | 0.416 | 48.3 |
| 600 | 30.5 | 37.6 | 0.436 | 45.6 |
| 900 | 30.9 | 41.4 | 0.448 | 41.6 |

Sources of the error bar on the first-order volume expansion of S12, added in quadrature
| Source | Arithmetic | Change (10⁻⁶/K) |
| --- | --- | --- |
| supercell, mesh and strain | 28.37 − 28.79 | −0.42 |
| the two theories | 32.94 − 28.79 | 4.15 |

Limits and warnings
No bar covers anharmonicity beyond the quasi-harmonic level or the functional's error.
The potential has no spins, so magnetic order, its heat capacity and its coupling to the lattice are left out.
For Mn in S12 44% of the rms force isn't harmonic at 600 K, so that element's motion is rough from there.
No separate long-range electric term is added to the phonons, so the splitting of longitudinal from transverse optical modes is missing at Γ and rough near it.
Values above room temperature assume that the phase survives.

Wall time and hardware
The relaxation and the phonons at rest, under strain and at each volume, with their tests, in the learned potential, for S12 (36 atoms in the cell): 169 s on one H100 and 20 CPU cores, both shared with up to five other calculations.


The route over volume fits a parabola to the phonons' free energy and entropy. On the same volumes, other polynomials give:
| T (K) | Fit | Volume expansion (10⁻⁶/K) | Bulk modulus (GPa) |
| --- | --- | --- | --- |
| 300 | Parabola, as above | 32.9 | 49.6 |
| 300 | Cubic | 33.1 | 52.5 |
| 300 | Quartic | 30.6 | 57.0 |
So these quasi-harmonic values hang on the fit's order, which no bar covers. The higher orders also follow the noise more, so they
  don't replace the parabola's.